# Searches of neighbouring compositions: RbMgAuBr4

DFT here is VASP in r²SCAN+rVV10. “The potential” is a learned interatomic potential.

MgAu2Br8, as DFT relaxed it:
P-1; a 6.605, b 7.945, c 12.765, α 72.5, β 87.7, γ 89.3
Mg 1d 0.500 0.000 0.000
Mg 1g 0.000 0.500 0.500
Au 2i 0.527 0.256 0.490
Au 2i 0.977 0.751 0.005
Br 2i 0.339 0.303 0.882
Br 2i 0.692 0.348 0.635
Br 2i 0.292 0.814 0.892
Br 2i 0.793 0.797 0.399
Br 2i 0.633 0.833 0.654
Br 2i 0.852 0.482 0.856
Br 2i 0.163 0.672 0.626
Br 2i 0.807 0.987 0.862
Mg has 6 Br at 2.66–2.73 Å; Au has 4 Br at 2.44–2.48 Å.

The relaxation of MgAu2Br8 on the coarser k-mesh, printed by the script:
step   energy/eV  volume/Å³  force/(eV/Å)  pressure/GPa  cycles
   1  -427.89974    633.021        0.3877         1.311       8
   2  -427.89715    645.758         0.388         0.998      12
   3  -427.98687    638.202        0.0246          0.05      10

VASP's OSZICAR for MgAu2Br8, on the final 4×3×2 k-mesh:
       N       E                     dE             d eps       ncg     rms          rms(c)
DAV:   1    -0.428004019995E+03   -0.42800E+03   -0.52155E+00  4280   0.911E+00    0.355E+00
DAV:   2    -0.427973530058E+03    0.30490E-01   -0.37144E-01  5720   0.781E+00    0.607E+00
DAV:   3    -0.427979408725E+03   -0.58787E-02   -0.37300E-02  5816   0.131E+00    0.683E+00
DAV:   4    -0.427987813637E+03   -0.84049E-02   -0.14697E-01  6024   0.429E+00    0.136E+00
DAV:   5    -0.427975620280E+03    0.12193E-01   -0.24783E-02  5744   0.228E+00    0.696E-01
DAV:   6    -0.427974808026E+03    0.81225E-03   -0.84942E-03  6128   0.484E-01    0.608E-01
DAV:   7    -0.427975382016E+03   -0.57399E-03   -0.67791E-04  6200   0.352E-01    0.515E-01
DAV:   8    -0.427974534086E+03    0.84793E-03   -0.20587E-03  6192   0.671E-01    0.783E-02
DAV:   9    -0.427974614821E+03   -0.80736E-04   -0.93254E-04  5496   0.143E-01    0.509E-02
DAV:  10    -0.427974610275E+03    0.45460E-05   -0.14277E-05  2736   0.403E-02
   1 F= -.42797461E+03 E0= -.42797461E+03  d E =-.230589E-24

RbMg2Br5, as DFT relaxed it:
P-1; a 7.238, b 7.275, c 10.063, α 91.8, β 100.1, γ 117.6
Rb 2i 0.879 0.176 0.637
Mg 2i 0.307 0.861 0.830
Mg 2i 0.575 0.569 0.827
Br 2i 0.096 0.304 0.287
Br 2i 0.629 0.326 0.373
Br 2i 0.606 0.813 0.299
Br 2i 0.722 0.982 0.940
Br 2i 0.238 0.494 0.942
Rb has 11 Br at 3.44–4.07 Å; Mg has 6 Br at 2.61–2.81 Å.

The relaxation of RbMg2Br5 on the coarser k-mesh, printed by the script:
step   energy/eV  volume/Å³  force/(eV/Å)  pressure/GPa  cycles
   1  -207.17912    454.387        0.0782         0.413      11
   2  -207.17849    463.531        0.0762        -0.023      14
   3  -207.18631    458.434        0.0065          0.02      11

VASP's OSZICAR for RbMg2Br5, on the final 4×4×3 k-mesh:
       N       E                     dE             d eps       ncg     rms          rms(c)
DAV:   1    -0.207200781496E+03   -0.20720E+03   -0.25980E+00  4616   0.704E+00    0.219E+01
DAV:   2    -0.207201155068E+03   -0.37357E-03   -0.38312E-01  4968   0.189E+00    0.668E+00
DAV:   3    -0.207194582522E+03    0.65725E-02   -0.18719E-02  6216   0.485E-01    0.463E+00
DAV:   4    -0.207187263780E+03    0.73187E-02   -0.22447E-02  5176   0.804E-01    0.254E+00
DAV:   5    -0.207188442483E+03   -0.11787E-02   -0.16551E-02  4984   0.361E-01    0.673E-01
DAV:   6    -0.207188152962E+03    0.28952E-03   -0.26537E-04  5048   0.610E-02    0.308E-01
DAV:   7    -0.207187769041E+03    0.38392E-03   -0.15470E-03  4720   0.113E-01    0.160E-01
DAV:   8    -0.207187792435E+03   -0.23394E-04   -0.10946E-04  5224   0.309E-02    0.127E-01
DAV:   9    -0.207187772611E+03    0.19824E-04   -0.48896E-05  5488   0.332E-02    0.770E-02
DAV:  10    -0.207187775184E+03   -0.25728E-05   -0.49819E-05  4504   0.188E-02    0.128E-02
DAV:  11    -0.207187775359E+03   -0.17581E-06   -0.24853E-06  2496   0.537E-03
   1 F= -.20718778E+03 E0= -.20718778E+03  d E =-.144010E-17

RbMgAuBr6, as DFT relaxed it:
P-1; a 6.727, b 7.751, c 11.633, α 75.6, β 86.3, γ 72.1
Rb 2i 0.584 0.865 0.261
Mg 2i 0.769 0.428 0.059
Au 2i 0.914 0.242 0.373
Br 2i 0.209 0.618 0.461
Br 2i 0.022 0.094 0.202
Br 2i 0.526 0.249 0.007
Br 2i 0.739 0.896 0.537
Br 2i 0.570 0.399 0.275
Br 2i 0.013 0.595 0.131
Rb has 10 Br at 3.51–4.16 Å; Mg has 6 Br at 2.59–2.81 Å; Au has 4 Br at 2.43–2.50 Å.

The relaxation of RbMgAuBr6 on the coarser k-mesh, printed by the script:
step   energy/eV  volume/Å³  force/(eV/Å)  pressure/GPa  cycles
   1   -315.4091    553.582        0.3686         0.867      11
   2  -315.40842    564.724        0.3682         0.576       5
   3  -315.45529    558.975        0.0267          0.03      13
   4  -315.45532    559.026         0.025        -0.011      14
   5    -315.456    558.917        0.0027         0.008      18

VASP's OSZICAR for RbMgAuBr6, on the final 4×3×2 k-mesh:
       N       E                     dE             d eps       ncg     rms          rms(c)
DAV:   1    -0.315441409419E+03   -0.31544E+03   -0.33051E+00  3440   0.110E+01    0.816E+00
DAV:   2    -0.315462660615E+03   -0.21251E-01   -0.36324E-01  4632   0.342E+00    0.621E+00
DAV:   3    -0.315463044378E+03   -0.38376E-03   -0.11279E-01  5184   0.315E+00    0.548E+00
DAV:   4    -0.315457777037E+03    0.52673E-02   -0.43963E-02  4464   0.142E+00    0.210E+00
DAV:   5    -0.315456585520E+03    0.11915E-02   -0.21378E-02  5264   0.126E+00    0.179E+00
DAV:   6    -0.315456733781E+03   -0.14826E-03   -0.42676E-03  4712   0.675E-01    0.675E-01
DAV:   7    -0.315456864956E+03   -0.13117E-03   -0.92385E-04  5248   0.135E-01    0.156E-01
DAV:   8    -0.315456671607E+03    0.19335E-03   -0.39769E-04  4960   0.181E-01    0.425E-01
DAV:   9    -0.315456684666E+03   -0.13059E-04   -0.85471E-05  4128   0.713E-02    0.503E-01
DAV:  10    -0.315456662009E+03    0.22657E-04   -0.26046E-05  2728   0.518E-02    0.165E-01
DAV:  11    -0.315456662183E+03   -0.17424E-06   -0.54599E-05  3528   0.407E-02    0.108E-01
DAV:  12    -0.315456662880E+03   -0.69719E-06   -0.98886E-06  2304   0.203E-02
   1 F= -.31545666E+03 E0= -.31545666E+03  d E =-.470883E-50

RbAuBr2, as DFT relaxed it:
C2; a 11.088, b 8.318, c 11.562, α 90.0, β 91.0, γ 90.0
Rb 4c 0.790 0.190 0.768
Rb 2a 0.500 0.144 0.000
Rb 2b 0.500 0.284 0.500
Au 4c 0.407 0.789 0.391
Au 4c 0.627 0.656 0.858
Br 4c 0.730 0.869 0.963
Br 4c 0.525 0.421 0.780
Br 4c 0.512 0.999 0.287
Br 4c 0.214 0.087 0.512
Rb has 7 or 8 Br at 3.35–3.75 Å; Au has 2 Br at 2.42–2.43 Å.

The relaxation of RbAuBr2 on the coarser k-mesh, printed by the script:
step   energy/eV  volume/Å³  force/(eV/Å)  pressure/GPa  cycles
   1  -382.69221    530.064         0.229         0.498      13
   2  -382.68602    540.734         0.227         0.209      26
   3  -382.71926     532.03        0.0437         0.028      32
   4  -382.72033    533.124        0.0135         -0.01      21

VASP's OSZICAR for RbAuBr2, on the final 4×4×2 k-mesh:
       N       E                     dE             d eps       ncg     rms          rms(c)
DAV:   1    -0.382723458601E+03   -0.38272E+03   -0.47649E+00  4256   0.189E+01    0.524E+01
DAV:   2    -0.382743368195E+03   -0.19910E-01   -0.60642E-01  5992   0.471E+00    0.384E+01
DAV:   3    -0.382778468578E+03   -0.35100E-01   -0.60725E-01  5616   0.324E+00    0.726E+01
DAV:   4    -0.382704431251E+03    0.74037E-01   -0.45766E-01  5248   0.246E+00    0.194E+01
DAV:   5    -0.382719297857E+03   -0.14867E-01   -0.18661E-01  6048   0.945E-01    0.356E+00
DAV:   6    -0.382720485182E+03   -0.11873E-02   -0.10975E-02  5264   0.458E-01    0.106E+00
DAV:   7    -0.382720550253E+03   -0.65071E-04   -0.62104E-04  5920   0.144E-01    0.410E-01
DAV:   8    -0.382720622185E+03   -0.71932E-04   -0.32278E-04  4288   0.975E-02    0.102E+00
DAV:   9    -0.382720619708E+03    0.24774E-05   -0.56395E-05  3200   0.613E-02    0.116E+00
DAV:  10    -0.382720597549E+03    0.22159E-04   -0.17595E-05  3232   0.307E-02    0.974E-01
DAV:  11    -0.382720567597E+03    0.29952E-04   -0.80012E-05  4136   0.367E-02    0.325E-01
DAV:  12    -0.382720571172E+03   -0.35745E-05   -0.11311E-05  2376   0.263E-02
   1 F= -.38272057E+03 E0= -.38272057E+03  d E =-.210517E-28

RbAuBr3, as DFT relaxed it:
C2/m; a 12.746, b 7.333, c 8.046, α 90.0, β 120.2, γ 90.0
Rb 4i 0.734 0.000 0.232
Au 2a 0.000 0.000 0.000
Au 2d 0.000 0.500 0.500
Br 8j 0.532 0.262 0.810
Br 4i 0.779 0.500 0.349
Rb has 9 Br at 3.46–3.76 Å; Au has 2 or 4 Br at 2.44–2.49 Å.

The relaxation of RbAuBr3 on the coarser k-mesh, printed by the script:
step   energy/eV  volume/Å³  force/(eV/Å)  pressure/GPa  cycles
   1  -218.59994    338.903          0.12        -0.787      10
   2  -218.61955    332.163        0.1219        -0.498      17
   3   -218.6334    324.928        0.0095         0.026      17

VASP's OSZICAR for RbAuBr3, on the final 4×4×4 k-mesh:
       N       E                     dE             d eps       ncg     rms          rms(c)
DAV:   1    -0.218722719120E+03   -0.21872E+03   -0.28410E+00  4872   0.248E+01    0.190E+01
DAV:   2    -0.218625931663E+03    0.96787E-01   -0.36372E-01  5520   0.130E+01    0.121E+01
DAV:   3    -0.218634710252E+03   -0.87786E-02   -0.15415E-01  5024   0.223E+00    0.109E+00
DAV:   4    -0.218634208598E+03    0.50165E-03   -0.14293E-02  5848   0.144E+00    0.775E-01
DAV:   5    -0.218634649549E+03   -0.44095E-03   -0.40001E-03  5600   0.579E-01    0.667E-01
DAV:   6    -0.218634635445E+03    0.14105E-04   -0.60514E-04  5848   0.213E-01    0.105E-01
DAV:   7    -0.218634624477E+03    0.10967E-04   -0.20460E-04  5848   0.201E-01    0.144E-01
DAV:   8    -0.218634630777E+03   -0.62997E-05   -0.50589E-05  4632   0.883E-02    0.122E-01
DAV:   9    -0.218634629840E+03    0.93670E-06   -0.42593E-06  2544   0.535E-02
   1 F= -.21863463E+03 E0= -.21863463E+03  d E =-.769894E-13

AuBr3, as DFT relaxed it:
P21/c; a 6.731, b 20.324, c 8.035, α 90.0, β 120.5, γ 90.0
Au 4e 0.376 0.289 0.212
Au 4e 0.271 0.463 0.239
Br 4e 0.689 0.231 0.210
Br 4e 0.181 0.187 0.204
Br 4e 0.579 0.106 0.740
Br 4e 0.480 0.936 0.770
Br 4e 0.966 0.977 0.750
Br 4e 0.058 0.143 0.693
Au has 4 Br at 2.42–2.51 Å.

The relaxation of AuBr3 on the coarser k-mesh, printed by the script:
step   energy/eV  volume/Å³  force/(eV/Å)  pressure/GPa  cycles
   1  -714.01092   1068.332        0.1389        -1.014      45
   2  -714.12353   1047.085        0.1395         -1.07      13
   3  -714.24711   1021.685        0.1289        -0.827      11
   4  -714.33496   1009.916        0.1097        -0.826      11
   5  -714.41476     990.67        0.0856        -0.574      11
   6  -714.47548    968.829        0.0406        -0.262      13
   7   -714.4848    950.899        0.0178         0.056      11
   8  -714.48357     947.64        0.0143         0.116      11

VASP's OSZICAR for AuBr3, on the final 4×4×1 k-mesh:
       N       E                     dE             d eps       ncg     rms          rms(c)
DAV:   1    -0.714684301143E+03   -0.71468E+03   -0.97174E+00  5712   0.972E+00    0.539E+00
DAV:   2    -0.714519376209E+03    0.16492E+00   -0.94977E-01  6392   0.122E+01    0.107E+01
DAV:   3    -0.714534978578E+03   -0.15602E-01   -0.18011E-01  6424   0.178E+00    0.124E+01
DAV:   4    -0.714681106497E+03   -0.14613E+00   -0.42984E-01  7920   0.694E+00    0.241E+00
DAV:   5    -0.714542096300E+03    0.13901E+00   -0.13942E-01  6552   0.544E+00    0.122E+00
DAV:   6    -0.714541965554E+03    0.13075E-03   -0.79216E-02  6808   0.103E+00    0.906E-01
DAV:   7    -0.714543733788E+03   -0.17682E-02   -0.27608E-03  7136   0.350E-01    0.792E-01
DAV:   8    -0.714539796257E+03    0.39375E-02   -0.23426E-03  7448   0.586E-01    0.561E-01
DAV:   9    -0.714537388495E+03    0.24078E-02   -0.87068E-03  8000   0.823E-01    0.134E-01
DAV:  10    -0.714537547820E+03   -0.15933E-03   -0.10594E-03  5776   0.157E-01    0.139E-01
DAV:  11    -0.714537505405E+03    0.42415E-04   -0.18878E-05  2776   0.717E-02    0.135E-01
DAV:  12    -0.714537524376E+03   -0.18971E-04   -0.10993E-05  2480   0.520E-02    0.131E-01
DAV:  13    -0.714537439299E+03    0.85077E-04   -0.83395E-05  4648   0.963E-02    0.105E-01
DAV:  14    -0.714537434427E+03    0.48719E-05   -0.10367E-04  3552   0.382E-02    0.103E-01
DAV:  15    -0.714537434646E+03   -0.21897E-06   -0.25015E-05  3200   0.255E-02
   1 F= -.71453743E+03 E0= -.71453743E+03  d E =-.900832E-15

MgBr2, as DFT relaxed it:
P-3m1; a 3.825, b 3.825, c 6.273, α 90.0, β 90.0, γ 120.0
Mg 1a 0.000 0.000 0.000
Br 2d 0.333 0.667 0.239
Mg has 6 Br at 2.67 Å.

The relaxation of MgBr2 on the coarser k-mesh, printed by the script:
step  energy/eV  volume/Å³  force/(eV/Å)  pressure/GPa  cycles
   1  -35.29118     83.759        0.0008        -0.662       9
   2  -35.29744      82.09        0.0075        -0.438       7
   3  -35.29924     77.807        0.0164         0.276       9
   4  -35.30176     79.782        0.0007        -0.032       9
   5  -35.30188     79.479        0.0012         0.013       7

VASP's OSZICAR for MgBr2, on the final 7×7×4 k-mesh:
       N       E                     dE             d eps       ncg     rms          rms(c)
DAV:   1    -0.353129995439E+02   -0.35313E+02   -0.69893E-01  1824   0.260E+00    0.374E-01
DAV:   2    -0.353052838221E+02    0.77157E-02   -0.25569E-02  2496   0.482E-01    0.185E-01
DAV:   3    -0.353037919182E+02    0.14919E-02   -0.96862E-03  2192   0.238E-01    0.730E-02
DAV:   4    -0.353038008765E+02   -0.89583E-05   -0.43559E-04  2336   0.749E-02    0.227E-02
DAV:   5    -0.353037928579E+02    0.80186E-05   -0.75857E-05  2400   0.282E-02    0.502E-03
DAV:   6    -0.353037932843E+02   -0.42644E-06   -0.30646E-06  2224   0.547E-03
   1 F= -.35303793E+02 E0= -.35303793E+02  d E =-.729099E-13

RbBr, as DFT relaxed it:
Fm-3m; a 6.853, b 6.853, c 6.853, α 90.0, β 90.0, γ 90.0
Rb 4a 0.000 0.000 0.000
Br 4b 0.500 0.000 0.000
Rb has 6 Br at 3.43 Å.

The relaxation of RbBr on the coarser k-mesh, printed by the script:
step  energy/eV  volume/Å³  force/(eV/Å)  pressure/GPa  cycles
   1  -32.89429     83.414             0        -0.489       9
   2  -32.89802     81.757             0        -0.214      11
   3  -32.89887     80.465             0         0.025      11

VASP's OSZICAR for RbBr, on the final 6×6×6 k-mesh:
       N       E                     dE             d eps       ncg     rms          rms(c)
DAV:   1    -0.328998671648E+02   -0.32900E+02   -0.36379E-01  1040   0.228E+00    0.658E+00
DAV:   2    -0.328989977061E+02    0.86946E-03   -0.30356E-02  1472   0.581E-01    0.302E+00
DAV:   3    -0.328990766051E+02   -0.78899E-04   -0.87501E-03  1568   0.271E-01    0.303E+00
DAV:   4    -0.328989811471E+02    0.95458E-04   -0.27062E-03  1504   0.129E-01    0.125E+00
DAV:   5    -0.328990518420E+02   -0.70695E-04   -0.55851E-04  1552   0.983E-02    0.674E-01
DAV:   6    -0.328990448819E+02    0.69601E-05   -0.52856E-05  1616   0.227E-02    0.764E-02
DAV:   7    -0.328990467659E+02   -0.18840E-05   -0.14421E-06  1232   0.505E-03    0.274E-02
DAV:   8    -0.328990472231E+02   -0.45721E-06   -0.46681E-07  1376   0.298E-03
   1 F= -.32899047E+02 E0= -.32899047E+02  d E =-.218141E-40

Rb4MgBr6, as DFT relaxed it:
R-3c; a 12.837, b 12.837, c 16.171, α 90.0, β 90.0, γ 120.0
Rb 18e 0.000 0.372 0.250
Rb 6a 0.333 0.667 0.417
Mg 6b 0.333 0.667 0.167
Br 36f 0.973 0.158 0.097
Rb has 6 or 8 Br at 3.33–3.59 Å; Mg has 6 Br at 2.72 Å.

The relaxation of Rb4MgBr6 on the coarser k-mesh, printed by the script:
step   energy/eV  volume/Å³  force/(eV/Å)  pressure/GPa  cycles
   1  -334.24184    798.779        0.0395        -0.577       8
   2  -334.28252    782.909        0.0381        -0.284      12
   3  -334.29828    769.263        0.0076         0.023      11

VASP's OSZICAR for Rb4MgBr6, on the final 3×3×3 k-mesh:
       N       E                     dE             d eps       ncg     rms          rms(c)
DAV:   1    -0.334302665025E+03   -0.33430E+03   -0.36608E+00  1408   0.686E+00    0.230E+01
DAV:   2    -0.334295940083E+03    0.67249E-02   -0.29666E-01  2392   0.137E+00    0.124E+01
DAV:   3    -0.334297171273E+03   -0.12312E-02   -0.10668E-02  1752   0.235E-01    0.812E+00
DAV:   4    -0.334299683213E+03   -0.25119E-02   -0.21214E-02  1576   0.458E-01    0.398E+00
DAV:   5    -0.334299154978E+03    0.52824E-03   -0.28677E-03  1544   0.136E-01    0.300E-01
DAV:   6    -0.334299206039E+03   -0.51061E-04   -0.12585E-04  1824   0.343E-02    0.264E-01
DAV:   7    -0.334299211655E+03   -0.56162E-05   -0.25518E-05  1240   0.135E-02
   1 F= -.33429921E+03 E0= -.33429921E+03  d E =-.796997E-23

The lowest states of the two searches for RbAuBr2, in the potential:
group   atoms  Å³/atom  meV/atom
C2         16    33.13       0.0
P21        16    33.17       0.6
C2/c       16    32.19       2.1
P-1        16    33.18       2.2
P1         16    34.72       4.1
P1         16    34.73       4.1
Pca21      16    34.71       4.2
Pca21      16    34.63       4.3
I4/mcm      8    32.98       4.3
I4/mcm      8    32.98       4.3
I-42m      16    32.98       4.3
Pa-3       16    35.20       4.7

The lowest of them:
C2; a 11.075, b 8.237, c 11.622, α 90.0, β 90.4, γ 90.0
Rb 4c 0.788 0.190 0.766
Rb 2a 0.500 0.143 0.000
Rb 2b 0.500 0.286 0.500
Au 4c 0.403 0.791 0.389
Au 4c 0.624 0.652 0.864
Br 4c 0.728 0.866 0.964
Br 4c 0.523 0.422 0.782
Br 4c 0.510 0.999 0.286
Br 4c 0.215 0.090 0.513
Rb has 7 or 8 Br at 3.35–3.70 Å; Au has 2 Br at 2.40–2.41 Å.

The lowest states of the two searches for RbAu2Br3, in the potential:
group  atoms  Å³/atom  meV/atom
P21/m     12    31.08       0.0
P21/m     12    31.07       0.0
Cmcm      24    31.85       0.8
Pnma      24    31.85       0.8
P-1       24    31.59       1.1
Pm        24    31.41       1.3
C2        24    29.79      12.9
Cm        24    32.35      13.6
P-1       24    30.41      14.6
P-1       12    29.55      14.9
Pm        24    31.88      16.1
P1        24    29.95      16.3

The lowest of them:
P21/m; a 8.107, b 5.859, c 8.324, α 90.0, β 109.4, γ 90.0
Rb 2e 0.671 0.750 0.335
Au 2e 0.152 0.750 0.169
Au 2e 0.895 0.750 0.826
Br 2e 0.117 0.750 0.445
Br 2e 0.421 0.250 0.276
Br 2e 0.784 0.250 0.100
Rb has 8 Br at 3.42–3.80 Å; Au has 2 Br at 2.40–2.47 Å.

The lowest states of the two searches for MgAuBr3, in the potential:
group  atoms  Å³/atom  meV/atom
P-1       40    26.50       0.0
P1        30    30.03       0.1
P1        30    30.06       0.1
P1        30    30.05       0.1
P-1       40    26.37       0.4
P-1       20    26.72       1.0
P-1       20    26.55       1.6
P1        40    26.85       1.7
P1        30    29.95       1.7
P-1       20    26.66       1.7
C2/m      20    30.24       6.6
P-1       20    30.23       6.6

The lowest of them:
P-1; a 3.829, b 14.839, c 19.088, α 101.5, β 93.1, γ 92.3
Mg 2i 0.149 0.293 0.263
Mg 2i 0.335 0.226 0.731
Mg 2i 0.779 0.076 0.576
Mg 2i 0.717 0.428 0.422
Au 2i 0.394 0.490 0.067
Au 2i 0.186 0.020 0.889
Au 2i 0.159 0.369 0.898
Au 2i 0.315 0.117 0.092
Br 2i 0.034 0.349 0.018
Br 2i 0.503 0.140 0.977
Br 2i 0.297 0.048 0.666
Br 2i 0.199 0.464 0.335
Br 2i 0.633 0.315 0.177
Br 2i 0.851 0.195 0.819
Br 2i 0.260 0.102 0.486
Br 2i 0.237 0.396 0.510
Br 2i 0.133 0.091 0.209
Br 2i 0.363 0.408 0.789
Br 2i 0.815 0.253 0.640
Br 2i 0.669 0.253 0.351
Mg has 6 Br at 2.57–2.96 Å; Au has 1 to 3 Br at 2.42–2.88 Å.

The lowest states of the two searches for MgAu2Br8, in the potential:
group  atoms  Å³/atom  meV/atom
P-1       22    28.77       0.0
P-1       11    28.80       1.4
P-1       11    28.81       1.4
P-1       22    29.07       2.6
P-1       22    29.08       2.6
Pc        22    29.05       2.7
P-1       11    28.78       2.7
P-1       11    28.77       2.7
P-1       22    28.50       3.5
Pc        22    29.17       4.3
P21/c     22    29.53       5.6
P-1       11    29.21       7.2

The lowest of them:
P-1; a 6.564, b 7.928, c 12.763, α 72.5, β 87.9, γ 89.5
Mg 1d 0.500 0.000 0.000
Mg 1g 0.000 0.500 0.500
Au 2i 0.526 0.256 0.492
Au 2i 0.976 0.752 0.004
Br 2i 0.334 0.300 0.882
Br 2i 0.692 0.351 0.635
Br 2i 0.291 0.812 0.892
Br 2i 0.791 0.796 0.397
Br 2i 0.635 0.835 0.649
Br 2i 0.853 0.479 0.860
Br 2i 0.166 0.677 0.623
Br 2i 0.807 0.986 0.863
Mg has 6 Br at 2.64–2.72 Å; Au has 4 Br at 2.41–2.46 Å.

The lowest states of the two searches for RbMgAuBr5, in the potential:
group  atoms  Å³/atom  meV/atom
P1        16    31.13       0.0
P1        16    31.19       2.3
P1        16    29.62       4.2
P-1       32    31.21       5.4
P-1       32    30.87       6.7
P1        16    31.67       8.2
P1        16    30.76       8.6
P-1       16    31.16      10.8
P1        16    31.50      13.0
P1        16    31.52      13.0
P1        32    31.50      13.0
P1        16    30.91      15.7

The lowest of them:
P1; a 6.932, b 7.189, c 11.591, α 97.2, β 93.6, γ 118.6
Rb 0.272 0.605 0.869
Rb 0.890 0.742 0.527
Mg 0.369 0.876 0.276
Mg 0.099 0.182 0.202
Au 0.643 0.287 0.053
Au 0.588 0.185 0.703
Br 0.758 0.950 0.306
Br 0.250 0.080 0.790
Br 0.143 0.856 0.094
Br 0.354 0.186 0.394
Br 0.840 0.103 0.993
Br 0.444 0.814 0.610
Br 0.733 0.557 0.795
Br 0.922 0.288 0.612
Br 0.432 0.460 0.110
Br 0.095 0.521 0.323
Rb has 10 Br at 3.39–3.96 Å; Mg has 4 or 6 Br at 2.48–2.75 Å; Au has 2 or 4 Br at 2.39–2.43 Å.

The lowest states of the two searches for RbMgAuBr6, in the potential:
group  atoms  Å³/atom  meV/atom
P-1       18    30.75       0.0
P-1       18    30.76       0.0
C2        18    30.56       6.8
P-1       18    31.91      10.6
P-1       18    30.75      10.8
P1        18    30.42      12.2
P-1       18    31.80      13.8
P1        18    31.75      16.9
P1        18    31.25      18.6
P-1       18    30.50      18.6
P-1       18    30.51      18.6
P21       18    30.40      19.6

The lowest of them:
P-1; a 6.742, b 7.725, c 11.542, α 75.5, β 86.1, γ 72.0
Rb 2i 0.581 0.867 0.260
Mg 2i 0.769 0.430 0.058
Au 2i 0.916 0.241 0.373
Br 2i 0.205 0.619 0.461
Br 2i 0.022 0.094 0.203
Br 2i 0.528 0.250 0.007
Br 2i 0.740 0.895 0.539
Br 2i 0.575 0.397 0.277
Br 2i 0.009 0.597 0.130
Rb has 10 Br at 3.49–4.14 Å; Mg has 6 Br at 2.57–2.81 Å; Au has 4 Br at 2.40–2.46 Å.

The lowest states of the two searches for RbMgBr3, in the potential:
group  atoms  Å³/atom  meV/atom
Pnma      20    29.02       0.0
Pnma      20    29.02       0.0
Pnma      20    30.29       0.9
Pnma      20    30.30       0.9
P-1       30    30.29       1.2
P21/c     20    30.25       1.6
P21/c     20    30.25       1.6
P21/c     20    30.27       1.6
C2/m      10    30.25       1.7
C2/m      10    30.25       1.7
P21/c     20    30.26       1.7
C2/c      10    30.24       1.8

The lowest of them:
Pnma; a 9.390, b 4.019, c 15.379, α 90.0, β 90.0, γ 90.0
Rb 4c 0.063 0.750 0.674
Mg 4c 0.160 0.250 0.945
Br 4c 0.324 0.750 0.003
Br 4c 0.025 0.250 0.099
Br 4c 0.275 0.250 0.794
Rb has 9 Br at 3.38–4.04 Å; Mg has 6 Br at 2.55–2.74 Å.

The lowest states of the two searches for RbAuBr3, in the potential:
group  atoms  Å³/atom  meV/atom
P21/c     20    32.63       0.0
P21/c     20    32.62       0.0
C2/m      10    32.92       1.7
C2/m      10    32.94       1.7
Pca21     40    32.63       2.3
P21/c     20    32.80       3.0
P21/c     20    32.80       3.0
P21/c     20    32.77       5.8
P21/c     20    32.77       5.8
P-1       30    33.12       6.1
P-1       30    33.21       6.5
P-1       30    32.86       6.8

The lowest of them:
P21/c; a 6.863, b 8.699, c 12.841, α 90.0, β 121.6, γ 90.0
Rb 4e 0.706 0.112 0.253
Au 2d 0.500 0.000 0.500
Au 2a 0.000 0.500 0.500
Br 4e 0.679 0.344 0.469
Br 4e 0.756 0.654 0.969
Br 4e 0.832 0.987 0.779
Rb has 9 Br at 3.49–3.60 Å; Au has 2 or 4 Br at 2.41–2.45 Å.

The lowest states of the two searches for RbMg2Br5, in the potential:
group  atoms  Å³/atom  meV/atom
P-1       16    28.40       0.0
P-1       16    28.39       0.0
C2        32    28.75       5.2
C2        32    28.75       5.2
P-1       16    32.45      19.8
P-1       16    32.45      19.8
Ima2      16    29.17      21.7
P1        32    28.87      22.6
P1        32    29.44      24.7
P1        32    29.27      25.2
P1        32    29.48      25.2
P1        32    29.29      25.8

The lowest of them:
P-1; a 7.215, b 7.252, c 10.045, α 91.6, β 100.4, γ 117.6
Rb 2i 0.878 0.177 0.639
Mg 2i 0.306 0.862 0.830
Mg 2i 0.574 0.568 0.827
Br 2i 0.098 0.304 0.287
Br 2i 0.631 0.325 0.372
Br 2i 0.608 0.812 0.300
Br 2i 0.721 0.982 0.940
Br 2i 0.239 0.494 0.942
Rb has 11 Br at 3.42–4.09 Å; Mg has 6 Br at 2.60–2.80 Å.
